# Local structure and the atoms' vibrations: La2CeZn3Pb3Br21, polymorph S445

The nominal charges in La2CeZn3Pb3Br21 are La +3, Ce +3, Zn +2, Pb +2 and Br -1.

Local structure and the atoms' vibrations of polymorph S445: near contacts, from the learned potential's harmonic phonons
| Pair | Contacts in the primitive cell | Mean length (Å) | Static variance (Å²) | Thermal σ² at 20 K (Å²) | At 300 K | Range of lengths (Å) | Range of σ² at 300 K |
| --- | --- | --- | --- | --- | --- | --- | --- |
| Zn–Br | 24 | 2.426 | 0.0029 | 0.0024 | 0.0062 | 2.349 to 2.562 | 0.0039 to 0.0127 |
| La–Br from 2.91 Å | 31 | 3.063 | 0.0155 | 0.0028 | 0.0121 | 2.906 to 3.416 | 0.0067 to 0.0493 |
| La–Br from 3.73 Å | 1 | 3.734 | 0.0000 | 0.0131 | 0.1497 | 3.734 to 3.734 | 0.1497 to 0.1497 |
| Ce–Br from 2.91 Å | 12 | 2.967 | 0.0023 | 0.0024 | 0.0080 | 2.914 to 3.044 | 0.0070 to 0.0094 |
| Ce–Br from 3.27 Å | 4 | 3.282 | 0.0002 | 0.0041 | 0.0250 | 3.265 to 3.300 | 0.0190 to 0.0311 |
| Pb–Br | 44 | 3.113 | 0.0325 | 0.0035 | 0.0207 | 2.843 to 3.577 | 0.0083 to 0.0773 |

The atoms' vibrations in S445, where β is the reduced partition function ratio for a nominal isotope one unit heavier than the element's mean mass
| Element | Kinetic energy at 300 K (meV) | Mean force constant (N/m) | 1000 ln β per mass unit at 300 K | At 600 K |
| --- | --- | --- | --- | --- |
| Zn | 40.80 | 107 | 1.18 | 0.30 |
| Br | 39.75 | 62 | 0.47 | 0.12 |
| La | 39.80 | 113 | 0.28 | 0.07 |
| Ce | 39.82 | 117 | 0.29 | 0.07 |
| Pb | 39.13 | 58 | 0.06 | 0.02 |

Limits and warnings
The motion is harmonic, so the peaks are symmetric. These values have no error bar of their own.
With the force constants interpolated between the supercell's own wave vectors, S445 has imaginary modes down to 0.10i THz, which are left out of any sum that meets them. At q = (0, 0, 1/5) in the conventional cell's reciprocal axes, interpolation gives 0.10i THz, and a supercell that holds that wave vector gives 0.17 THz. So that mode is an artefact of the interpolation.
The potential has no spins, so magnetic order, its heat capacity and its coupling to the lattice are left out.
In S445 47% of the rms force at 600 K isn't harmonic, so its values at that temperature and above are rough.
No separate long-range electric term is added to the phonons, so the splitting of longitudinal from transverse optical modes is missing at Γ and rough near it.
The La–Br shell has no clear end, as the next distance after 3.734 Å is 4.087 Å.
The Pb–Br shell has no clear end, as the next distance after 3.577 Å is 3.746 Å.

Wall time and hardware
The phonons, the pair distributions and the neutron spectra together, in the learned potential, for S445 (60 atoms in the cell): 43 s on one H100 and 20 CPU cores, both shared with up to five other calculations.
